# A search for non-collinear orders for KCr3O5: K3CrB2O6

Its self-consistent runs, the preliminary ones and those for corrections included. Energies and band edges depend on the cutoff and k-points, and different programs and functionals share no zero. A gap that is reported also takes in k-points off these meshes
| Program | Functional | Cutoff (eV) | Cell | Å³/atom | k-points | Energy (eV) | Band edges on its mesh (eV) | Pressure (GPa) | Largest force (eV/Å) |
| --- | --- | --- | --- | --- | --- | --- | --- | --- | --- |
| Our DFT code | r2scan+rvv10 (spin) | 420 | K4Cr12O20 | 11.285 | 16 | −58148.02146 | 10.2987 12.5642 | −1.602 | 0.9035 |
| Our DFT code | r2scan+rvv10 (spin) | 420 | K2Cr6O10 | 11.285 | 25 | −29073.65934 | 10.6834 12.4274 | −0.156 | 0.0217 |
| Our DFT code | r2scan+rvv10 (spin) | 420 | K2Cr6O10 | 11.285 | 25 | −29073.92662 | 10.3091 12.5503 | −1.184 | 0.8489 |
| Our DFT code | r2scan+rvv10 (spin) | 420 | K2Cr6O10 | 11.285 | 25 | −29073.97506 | 10.5853 12.5839 | −1.288 | 0.8860 |
| Our DFT code | r2scan+rvv10 (spin) | 420 | K2Cr6O10 | 11.285 | 25 | −29073.75365 | 10.5786 12.4258 | −0.892 | 0.2633 |
| Our DFT code | r2scan+rvv10 (spin) | 420 | K2Cr6O10 | 11.285 | 25 | −29073.65821 | 10.5774 12.4215 | −0.389 | 0.1528 |
| Our DFT code | r2scan+rvv10 (spin) | 420 | K2Cr6O10 | 11.285 | 25 | −29073.89527 | 10.6211 12.5839 | −1.001 | 0.7497 |
| Our DFT code | r2scan+rvv10 (spin) | 420 | K2Cr6O10 | 11.285 | 25 | −29073.75955 | 10.6750 12.4206 | −0.672 | 0.3859 |
| Our DFT code | r2scan+rvv10 (spin) | 420 | K4Cr12O20 | 11.285 | 23 | −58147.96600 | 10.3989 12.4087 | −1.667 | 0.8912 |
| Our DFT code | r2scan+rvv10 (spin) | 420 | K4Cr12O20 | 11.285 | 23 | −58147.58376 | 10.4242 12.5508 | −1.178 | 0.2731 |
| Our DFT code | r2scan+rvv10 (spin) | 420 | K4Cr12O20 | 11.285 | 16 | −58147.99742 | 10.4311 12.6057 | −1.531 | 0.8943 |
| Our DFT code | r2scan+rvv10 (spin) | 420 | K4Cr12O20 | 11.285 | 16 | −58147.98015 | 10.4345 12.6208 | −1.384 | 0.9054 |
| Our DFT code | r2scan+rvv10 (non-collinear) | 420 | K4Cr12O20 | 11.285 | 16 | −58147.98589 | 10.3061 12.5752 |  |  |
| Our DFT code | r2scan+rvv10 (non-collinear) | 420 | K4Cr12O20 | 11.285 | 16 | −58147.96305 | 10.5818 12.5732 |  |  |
| Our DFT code | r2scan+rvv10 (non-collinear) | 420 | K2Cr6O10 | 11.285 | 25 | −29074.00260 | 10.3191 12.5676 |  |  |
| Our DFT code | r2scan+rvv10 (spin) | 420 | K4Cr12O20 | 11.285 | 22 | −58148.00393 | 10.5537 12.5602 | −1.450 | 0.8983 |
| Our DFT code | r2scan+rvv10 (spin) | 420 | K4Cr12O20 | 11.285 | 23 | −58147.91013 | 10.4527 12.3719 | −1.505 | 1.0045 |
| Our DFT code | r2scan+rvv10 (non-collinear) | 420 | K4Cr12O20 | 11.285 | 23 | −58147.95560 | 10.3025 12.4366 |  |  |
| Our DFT code | r2scan+rvv10 (spin) | 420 | K4Cr12O20 | 11.285 | 22 | −58147.97087 | 10.3915 12.4207 | −1.676 | 0.9133 |
| Our DFT code | r2scan+rvv10 (spin) | 420 | K4Cr12O20 | 11.285 | 22 | −58147.96935 | 10.3627 12.3829 | −1.673 | 0.9109 |
| Our DFT code | r2scan+rvv10 (spin) | 420 | K4Cr12O20 | 11.285 | 23 | −58147.97313 | 10.3305 12.3907 | −1.679 | 0.8909 |
| Our DFT code | r2scan+rvv10 (spin) | 420 | K4Cr12O20 | 11.285 | 23 | −58147.78323 | 10.3598 12.5315 | −1.390 | 0.9111 |
